# A search for the voltage window for KCu2Cl3: K2Na5Li19Cu4Ag2Cl32

Its self-consistent runs, the preliminary ones and those for corrections included. Energies and band edges depend on the cutoff and k-points, and different programs and functionals share no zero
| Program | Functional | Cutoff (eV) | Cell | Å³/atom | k-points | Energy (eV) | Pressure (GPa) | Largest force (eV/Å) |
| --- | --- | --- | --- | --- | --- | --- | --- | --- |
| VASP | r2scan+rvv10 (spin) | 500 | Cl4Cu3 | 20.841 | 8 | −59.62369 |  | 0.0148 |
| VASP | r2scan+rvv10 | 600 | Cl4Cu3 | 20.216 | 12 | −59.58396 | 0.021 | 0.0034 |
| VASP | r2scan+rvv10 (spin) | 500 | Cl4Cu3 | 20.216 | 18 | −59.60940 |  | 0.0207 |
| VASP | r2scan+rvv10 | 500 | Cl4Cu3 | 20.216 | 18 | −59.59872 |  | 0.0183 |
| VASP | r2scan+rvv10 (spin) | 500 | Cl4Cu3 | 20.216 | 18 | −59.60940 |  | 0.0211 |
| VASP | r2scan+rvv10 (spin) | 500 | Cl4Cu3 | 20.216 | 21 | −59.60941 |  | 0.0204 |
| VASP | r2scan+rvv10 (spin) | 600 | Cl4Cu3 | 20.216 | 48 | −59.61349 | 0.201 | 0.0224 |
| VASP | r2scan+rvv10 (spin) | 500 | K4Cu4Cl10 | 24.650 | 6 | −157.99734 |  | 0.1032 |
| VASP | r2scan+rvv10 (spin) | 600 | K4Cu4Cl10 | 24.301 | 9 | −158.03093 | −0.010 | 0.0080 |
| VASP | r2scan+rvv10 | 500 | K4Cu4Cl10 | 24.301 | 13 | −157.82145 |  | 0.0720 |
| VASP | r2scan+rvv10 (spin) | 500 | K4Cu4Cl10 | 24.301 | 13 | −158.04091 |  | 0.0328 |
| VASP | r2scan+rvv10 (spin) | 500 | K4Cu4Cl10 | 24.301 | 18 | −157.96688 |  | 0.1126 |
| VASP | r2scan+rvv10 (spin) | 500 | K4Cu4Cl10 | 24.301 | 13 | −158.04092 |  | 0.0327 |
| VASP | r2scan+rvv10 (spin) | 600 | K4Cu4Cl10 | 24.301 | 32 | −158.05545 | −0.002 | 0.0228 |
| VASP | r2scan+rvv10 (spin) | 500 | Li1Cl1 | 16.998 | 10 | −14.03082 |  | 0.0000 |
| VASP | r2scan+rvv10 | 600 | Li1Cl1 | 16.451 | 10 | −14.03993 | −0.006 | 0.0000 |
| VASP | r2scan+rvv10 | 600 | Li1Cl1 | 16.451 | 35 | −14.04104 | 0.012 | 0.0000 |
| VASP | r2scan+rvv10 (spin) | 500 | K4Cu4Cl12 | 24.316 | 7 | −171.76968 |  | 0.3450 |
| VASP | r2scan+rvv10 (spin) | 600 | K4Cu4Cl12 | 23.138 | 7 | −171.91980 | −0.023 | 0.0040 |
| VASP | r2scan+rvv10 | 500 | K4Cu4Cl12 | 23.138 | 7 | −170.80355 |  | 0.4245 |
| VASP | r2scan+rvv10 (spin) | 500 | K4Cu4Cl12 | 23.138 | 7 | −171.91446 |  | 0.0080 |
| VASP | r2scan+rvv10 (spin) | 500 | K4Cu4Cl12 | 23.138 | 7 | −171.92660 |  | 0.0824 |
| VASP | r2scan+rvv10 (spin) | 500 | K4Cu4Cl12 | 23.138 | 7 | −171.91897 |  | 0.0111 |
| VASP | r2scan+rvv10 (spin) | 500 | K8Cu8Cl24 | 23.138 | 4 | −343.83677 |  | 0.0836 |
| VASP | r2scan+rvv10 (spin) | 500 | K4Cu4Cl12 | 23.138 | 7 | −171.91437 |  | 0.0075 |
| VASP | r2scan+rvv10 (spin) | 600 | K4Cu4Cl12 | 23.138 | 20 | −171.93197 | 0.032 | 0.0871 |
| VASP | r2scan+rvv10 (spin) | 500 | K8Cu4Cl12 | 25.786 | 8 | −217.74290 |  | 0.0494 |
| VASP | r2scan+rvv10 | 600 | K8Cu4Cl12 | 24.900 | 4 | −217.84423 | 0.028 | 0.0092 |
| VASP | r2scan+rvv10 | 600 | K8Cu4Cl12 | 24.900 | 15 | −217.84632 | 0.009 | 0.0081 |
| VASP | r2scan+rvv10 (spin) | 500 | Cu4Li2Cl8 | 18.862 | 10 | −112.12367 |  | 0.1153 |
| VASP | r2scan+rvv10 (spin) | 600 | Cu4Li2Cl8 | 18.596 | 10 | −112.15432 | 0.018 | 0.0050 |
| VASP | r2scan+rvv10 (spin) | 600 | Cu4Li2Cl8 | 18.596 | 34 | −112.15460 | 0.037 | 0.0049 |
| VASP | r2scan+rvv10 | 500 | Cu4Li2Cl8 | 18.596 | 14 | −111.89604 |  | 0.1055 |
| VASP | r2scan+rvv10 (spin) | 500 | Cu4Li2Cl8 | 18.596 | 14 | −112.14172 |  | 0.0051 |
| VASP | r2scan+rvv10 (spin) | 500 | Cu4Li2Cl8 | 18.596 | 14 | −112.14172 |  | 0.0041 |
| VASP | r2scan+rvv10 (spin) | 500 | Cu4Li2Cl8 | 18.596 | 14 | −112.12826 |  | 0.0262 |
| VASP | r2scan+rvv10 (spin) | 500 | Cu8Li4Cl16 | 18.596 | 11 | −224.27353 |  | 0.0242 |
| VASP | r2scan+rvv10 (spin) | 500 | Cu4Li2Cl8 | 18.596 | 17 | −112.14204 |  | 0.0056 |
| VASP | r2scan+rvv10 (spin) | 600 | Cu4Li2Cl8 | 18.596 | 24 | −112.15414 | 0.043 | 0.0049 |
| VASP | r2scan+rvv10 (spin) | 500 | K1Cu6Cl8 | 20.387 | 6 | −130.55133 |  | 0.1033 |
| VASP | r2scan+rvv10 (spin) | 600 | K1Cu6Cl8 | 19.791 | 8 | −130.59860 | 0.151 | 0.0083 |
| VASP | r2scan+rvv10 | 500 | K1Cu6Cl8 | 19.791 | 12 | −130.53717 |  | 0.0137 |
| VASP | r2scan+rvv10 (spin) | 500 | K1Cu6Cl8 | 19.791 | 12 | −130.58335 |  | 0.0152 |
| VASP | r2scan+rvv10 (spin) | 500 | K1Cu6Cl8 | 19.791 | 12 | −130.53717 |  | 0.0138 |
| VASP | r2scan+rvv10 (spin) | 500 | K2Cu12Cl16 | 19.791 | 6 | −261.08351 |  | 0.0284 |
| VASP | r2scan+rvv10 (spin) | 500 | K1Cu6Cl8 | 19.791 | 28 | −130.53711 |  | 0.0133 |
| VASP | r2scan+rvv10 (spin) | 600 | K1Cu6Cl8 | 19.791 | 32 | −130.60025 | 0.125 | 0.0185 |
| VASP | r2scan+rvv10 (spin) | 500 | K6Cu6Cl16 | 24.598 | 4 | −243.80130 |  | 0.1666 |
| VASP | r2scan+rvv10 | 600 | K6Cu6Cl16 | 23.739 | 4 | −243.90705 | 0.054 | 0.0096 |
| VASP | r2scan+rvv10 | 600 | K6Cu6Cl16 | 23.739 | 24 | −243.88337 | 0.044 | 0.0241 |
| VASP | r2scan+rvv10 | 600 | K6Cu6Cl16 | 23.739 | 12 | −243.88260 | 0.037 | 0.0243 |
| VASP | r2scan+rvv10 (spin) | 500 | Cl6Cu4K2 | 23.516 | 8 | −106.62369 |  | 0.0806 |
| VASP | r2scan+rvv10 | 600 | Cl6Cu4K2 | 22.676 | 6 | −106.67849 | −0.063 | 0.0097 |
| VASP | r2scan+rvv10 | 600 | Cl6Cu4K2 | 22.676 | 21 | −106.69059 | −0.125 | 0.0078 |
